# Phonons of S4 in DFT: Li4MgN2O8

Calculated with VASP (r²SCAN+rVV10) and phonopy.

## The displacements

| Run | Atom | Displacement (Å) | Energy above the undisplaced cell (meV) | Restoring force over displacement (eV/Å²) | Electronic steps |
| --- | --- | --- | --- | --- | --- |
| 1 | Li 1 | 0.0018 0.0000 −0.0199 | 0.50 | 4.654 | 11 |
| 2 | Li 1 | 0.0000 −0.0200 0.0000 | 0.42 | 2.533 | 11 |
| 3 | Li 1 | −0.0185 0.0076 0.0000 | 0.90 | 5.285 | 11 |
| 4 | Li 4 | 0.0018 0.0000 −0.0199 | 0.90 | 5.781 | 11 |
| 5 | Li 4 | 0.0000 −0.0200 0.0000 | 0.81 | 4.725 | 11 |
| 6 | Li 4 | −0.0185 0.0076 0.0000 | 0.97 | 4.296 | 11 |
| 7 | Li 7 | 0.0018 0.0000 −0.0199 | 0.91 | 6.437 | 11 |
| 8 | Li 7 | 0.0000 −0.0200 0.0000 | 0.57 | 4.177 | 11 |
| 9 | Li 7 | −0.0185 0.0076 0.0000 | 0.85 | 4.159 | 11 |
| 10 | Li 10 | 0.0018 0.0000 −0.0199 | 0.34 | 3.226 | 11 |
| 11 | Li 10 | 0.0000 −0.0200 0.0000 | 0.46 | 3.762 | 11 |
| 12 | Li 10 | −0.0185 0.0076 0.0000 | 0.56 | 3.178 | 11 |
| 13 | N 25 | 0.0018 0.0000 −0.0199 | 14.82 | 76.559 | 11 |
| 14 | N 25 | 0.0000 −0.0200 0.0000 | 6.74 | 34.714 | 11 |
| 15 | N 25 | −0.0185 0.0076 0.0000 | 11.82 | 60.112 | 11 |
| 16 | N 28 | 0.0018 0.0000 −0.0199 | 13.91 | 69.359 | 11 |
| 17 | N 28 | 0.0000 −0.0200 0.0000 | 7.21 | 36.809 | 11 |
| 18 | N 28 | −0.0185 0.0076 0.0000 | 15.19 | 76.940 | 11 |
| 19 | O 37 | 0.0018 0.0000 −0.0199 | 5.66 | 30.521 | 11 |
| 20 | O 37 | 0.0000 −0.0200 0.0000 | 1.66 | 7.876 | 11 |
| 21 | O 37 | −0.0185 0.0076 0.0000 | 6.63 | 32.872 | 11 |
| 22 | O 40 | 0.0018 0.0000 −0.0199 | 2.35 | 12.226 | 11 |
| 23 | O 40 | 0.0000 −0.0200 0.0000 | 1.85 | 10.442 | 11 |
| 24 | O 40 | −0.0185 0.0076 0.0000 | 1.43 | 8.307 | 11 |
| 25 | O 43 | 0.0018 0.0000 −0.0199 | 5.61 | 26.888 | 11 |
| 26 | O 43 | 0.0000 −0.0200 0.0000 | 1.63 | 8.450 | 11 |
| 27 | O 43 | −0.0185 0.0076 0.0000 | 6.88 | 36.125 | 11 |
| 28 | O 46 | 0.0018 0.0000 −0.0199 | 1.34 | 7.594 | 11 |
| 29 | O 46 | 0.0000 −0.0200 0.0000 | 2.95 | 15.150 | 11 |
| 30 | O 46 | −0.0185 0.0076 0.0000 | 1.94 | 11.062 | 11 |
| 31 | O 49 | 0.0018 0.0000 −0.0199 | 3.66 | 19.182 | 11 |
| 32 | O 49 | 0.0000 −0.0200 0.0000 | 2.49 | 12.466 | 11 |
| 33 | O 49 | −0.0185 0.0076 0.0000 | 4.77 | 24.281 | 11 |
| 34 | O 52 | 0.0018 0.0000 −0.0199 | 10.04 | 47.360 | 11 |
| 35 | O 52 | 0.0000 −0.0200 0.0000 | 1.97 | 10.896 | 11 |
| 36 | O 52 | −0.0185 0.0076 0.0000 | 2.45 | 13.299 | 11 |
| 37 | O 55 | 0.0018 0.0000 −0.0199 | 9.91 | 51.457 | 11 |
| 38 | O 55 | 0.0000 −0.0200 0.0000 | 2.43 | 11.829 | 11 |
| 39 | O 55 | −0.0185 0.0076 0.0000 | 2.99 | 16.452 | 11 |
| 40 | O 58 | 0.0018 0.0000 −0.0199 | 3.46 | 18.661 | 11 |
| 41 | O 58 | 0.0000 −0.0200 0.0000 | 2.06 | 11.038 | 11 |
| 42 | O 58 | −0.0185 0.0076 0.0000 | 5.04 | 24.632 | 11 |
| 43 | Mg 85 | 0.0018 0.0000 −0.0199 | 2.29 | 12.034 | 11 |
| 44 | Mg 85 | 0.0000 −0.0200 0.0000 | 2.69 | 14.013 | 11 |
| 45 | Mg 85 | −0.0185 0.0076 0.0000 | 2.05 | 10.827 | 11 |
| 46 | Li 1 | −0.0018 0.0000 0.0199 | 0.72 | 2.248 | 11 |
| 47 | Li 1 | 0.0000 0.0200 0.0000 | 0.67 | 3.284 | 11 |
| 48 | Li 1 | 0.0185 −0.0076 −0.0000 | 0.69 | 4.743 | 11 |
| 49 | Li 4 | −0.0018 0.0000 0.0199 | 0.68 | 3.602 | 11 |
| 50 | Li 4 | 0.0000 0.0200 0.0000 | 0.88 | 4.958 | 11 |
| 51 | Li 4 | 0.0185 −0.0076 −0.0000 | 0.49 | 5.918 | 11 |
| 52 | Li 7 | −0.0018 0.0000 0.0199 | 0.87 | 5.248 | 11 |
| 53 | Li 7 | 0.0000 0.0200 0.0000 | 0.74 | 4.171 | 11 |
| 54 | Li 7 | 0.0185 −0.0076 −0.0000 | 0.35 | 3.187 | 11 |
| 55 | Li 10 | −0.0018 0.0000 0.0199 | 0.28 | 2.356 | 11 |
| 56 | Li 10 | 0.0000 0.0200 0.0000 | 0.80 | 3.379 | 11 |
| 57 | Li 10 | 0.0185 −0.0076 −0.0000 | 0.56 | 3.917 | 11 |
| 58 | N 25 | −0.0018 0.0000 0.0199 | 14.68 | 72.082 | 11 |
| 59 | N 25 | 0.0000 0.0200 0.0000 | 6.95 | 34.719 | 11 |
| 60 | N 25 | 0.0185 −0.0076 −0.0000 | 11.70 | 58.579 | 11 |
| 61 | N 28 | −0.0018 0.0000 0.0199 | 14.46 | 73.659 | 11 |
| 62 | N 28 | 0.0000 0.0200 0.0000 | 7.31 | 36.763 | 11 |
| 63 | N 28 | 0.0185 −0.0076 −0.0000 | 14.94 | 74.923 | 11 |
| 64 | O 37 | −0.0018 0.0000 0.0199 | 5.97 | 28.672 | 11 |
| 65 | O 37 | 0.0000 0.0200 0.0000 | 1.26 | 7.692 | 11 |
| 66 | O 37 | 0.0185 −0.0076 −0.0000 | 6.95 | 36.081 | 11 |
| 67 | O 40 | −0.0018 0.0000 0.0199 | 2.32 | 12.237 | 11 |
| 68 | O 40 | 0.0000 0.0200 0.0000 | 2.05 | 10.361 | 11 |
| 69 | O 40 | 0.0185 −0.0076 −0.0000 | 1.64 | 8.251 | 11 |
| 70 | O 43 | −0.0018 0.0000 0.0199 | 5.26 | 28.482 | 11 |
| 71 | O 43 | 0.0000 0.0200 0.0000 | 1.53 | 8.391 | 11 |
| 72 | O 43 | 0.0185 −0.0076 −0.0000 | 6.70 | 32.909 | 11 |
| 73 | O 46 | −0.0018 0.0000 0.0199 | 1.46 | 7.571 | 11 |
| 74 | O 46 | 0.0000 0.0200 0.0000 | 2.85 | 14.980 | 11 |
| 75 | O 46 | 0.0185 −0.0076 −0.0000 | 2.21 | 10.778 | 11 |
| 76 | O 49 | −0.0018 0.0000 0.0199 | 3.84 | 19.293 | 11 |
| 77 | O 49 | 0.0000 0.0200 0.0000 | 2.24 | 12.212 | 11 |
| 78 | O 49 | 0.0185 −0.0076 −0.0000 | 5.06 | 25.905 | 11 |
| 79 | O 52 | −0.0018 0.0000 0.0199 | 10.03 | 54.213 | 11 |
| 80 | O 52 | 0.0000 0.0200 0.0000 | 2.10 | 10.517 | 11 |
| 81 | O 52 | 0.0185 −0.0076 −0.0000 | 2.68 | 13.385 | 11 |
| 82 | O 55 | −0.0018 0.0000 0.0199 | 9.17 | 45.132 | 11 |
| 83 | O 55 | 0.0000 0.0200 0.0000 | 2.03 | 11.489 | 11 |
| 84 | O 55 | 0.0185 −0.0076 −0.0000 | 3.40 | 16.476 | 11 |
| 85 | O 58 | −0.0018 0.0000 0.0199 | 3.79 | 18.589 | 11 |
| 86 | O 58 | 0.0000 0.0200 0.0000 | 2.14 | 11.010 | 11 |
| 87 | O 58 | 0.0185 −0.0076 −0.0000 | 4.29 | 23.081 | 11 |
| 88 | Mg 85 | −0.0018 0.0000 0.0199 | 2.31 | 12.022 | 11 |
| 89 | Mg 85 | 0.0000 0.0200 0.0000 | 2.68 | 13.906 | 11 |
| 90 | Mg 85 | 0.0185 −0.0076 −0.0000 | 2.20 | 11.459 | 11 |

## The run that the report quotes

```
DAV:   5    -0.638727571804E+03    0.48859E-02   -0.11646E-02  7512   0.563E-01    0.228E-01
DAV:   6    -0.638725701217E+03    0.18706E-02   -0.31473E-03  7224   0.239E-01    0.817E-02
DAV:   7    -0.638725443098E+03    0.25812E-03   -0.12831E-03  6856   0.112E-01    0.407E-02
DAV:   8    -0.638725394911E+03    0.48187E-04   -0.32224E-04  7440   0.686E-02    0.208E-02
DAV:   9    -0.638725387257E+03    0.76546E-05   -0.33769E-05  6992   0.305E-02    0.629E-03
DAV:  10    -0.638725392675E+03   -0.54183E-05   -0.30244E-06  4088   0.818E-03    0.322E-03
DAV:  11    -0.638725394562E+03   -0.18871E-05   -0.12563E-06  3776   0.729E-03
   1 F= -.63872539E+03 E0= -.63872539E+03  d E =-.134175E-11
```

```
  FREE ENERGIE OF THE ION-ELECTRON SYSTEM (eV)
  ---------------------------------------------------
  free  energy   TOTEN  =      -638.72539456 eV

  energy  without entropy=     -638.72539456  energy(sigma->0) =     -638.72539456
 POSITION                                       TOTAL-FORCE (eV/Angst)
 -----------------------------------------------------------------------------------
     -3.55493     -3.17856     -1.89752        -0.001533     -0.000384     -0.011075
     -3.55493     -0.06932     -1.89752        -0.002029     -0.000021     -0.010883
     -3.55493     -6.28780     -1.89752        -0.001711     -0.000653     -0.010612
     -7.41527     -4.61670     -4.23047         0.015258      0.002070     -0.011897
     -7.41527     -1.50746     -4.23047         0.003233     -0.006398     -0.024078
     -7.41527      1.60178     -4.23047         0.015670     -0.002295     -0.011841
     -5.31517     -4.67435     -0.02743         0.006516     -0.012966     -0.003084
     -5.31517     -1.56511     -0.02743         0.005757     -0.008480     -0.002269
     -5.31517      1.54413     -0.02743         0.005018     -0.011606     -0.003287
      0.36023     -5.22860     -5.06488         0.017742     -0.034067     -0.014043
      0.36023     -2.11936     -5.06488         0.002930     -0.020104      0.001042
      0.36023     -8.33784     -5.06488         0.016016     -0.003168     -0.010983
     -3.20311     -3.03992     -5.89105         0.004763      0.003262     -0.010475
     -3.20311      0.06932     -5.89105         0.004377      0.002697     -0.010843
     -3.20311     -6.14916     -5.89105         0.005721      0.002904     -0.010814
     -7.76709     -4.71102     -0.23695         0.023278     -0.017697     -0.013820
     -7.76709     -1.60178     -0.23695         0.055456      0.015200     -0.013422
     -7.76709      1.50746     -0.23695         0.014211     -0.006030     -0.010643
     -4.96335     -4.65337     -4.02095         0.003694      0.000739     -0.006111
     -4.96335     -1.54413     -4.02095         0.003204      0.000199     -0.006900
     -4.96335      1.56511     -4.02095         0.003841      0.000146     -0.006141
      0.00841     -4.09912     -1.07135        -0.001932      0.006178      0.001073
      0.00841     -0.98988     -1.07135        -0.001881      0.001122     -0.000251
      0.00841     -7.20836     -1.07135        -0.027659      0.001316     -0.021594
     -8.97352     -2.10570     -6.67600        -0.255206      0.296895      1.508212
     -8.97527      1.00355     -6.65608        -0.016770     -0.003390      0.014714
     -8.97527     -5.21494     -6.65608        -0.021741     -0.006757      0.014365
     -1.61126     -3.66093     -3.45471        -0.000576     -0.000314      0.000822
     -1.61126     -0.55169     -3.45471        -0.001969     -0.000049      0.000653
     -1.61126     -6.77017     -3.45471         0.004438      0.000507     -0.004479
     -9.32709     -4.11278     -2.66255         0.002435      0.010662     -0.036068
     -9.32709     -1.00354     -2.66255         0.000981      0.020529     -0.049569
     -9.32709      2.10570     -2.66255        -0.006642      0.006128     -0.008675
     -1.25944     -5.66680     -7.44824        -0.000071      0.005614      0.015125
     -1.25944     -2.55756     -7.44824        -0.002479      0.003375      0.003570
     -1.25944      0.55168     -7.44824        -0.009209      0.009000      0.019169
    -10.01433     -2.13797     -5.97403         0.281404     -0.001444     -0.397551
    -10.01433      0.97127     -5.97403         0.005090      0.017112     -0.010519
    -10.01433      4.08051     -5.97403         0.003654      0.003955     -0.006518
     -6.28507     -3.08553     -4.13706         0.000300     -0.002678      0.009660
     -6.28507      0.02371     -4.13706        -0.002294      0.001133      0.007252
     -6.28507     -6.19478     -4.13706        -0.004294      0.000204      0.004312
     -0.89832     -5.64277     -0.11683         0.006284      0.004079     -0.001659
     -0.89832     -2.53352     -0.11683         0.003747      0.004865      0.006797
     -0.89832     -8.75201     -0.11683         0.014203      0.005181     -0.001437
     -4.81391     -4.68840     -1.99533        -0.003415      0.003195      0.001032
     -4.81391     -1.57916     -1.99533        -0.003074      0.000702      0.001122
     -4.81391      1.53008     -1.99533        -0.002228      0.003120     -0.000521
     -2.30542     -3.04841     -7.92649        -0.003380      0.007082     -0.004247
     -2.30542      0.06083     -7.92649        -0.000399      0.006980     -0.007048
     -2.30542     -6.15765     -7.92649        -0.003633      0.005330     -0.005943
     -8.96351     -2.52376     -7.82511         0.013452     -0.224438     -0.766284
     -8.96351      0.58549     -7.82511        -0.009651     -0.006572      0.008627
     -8.96351      3.69473     -7.82511        -0.009430      0.001304      0.005713
     -1.64117     -4.11700     -2.29378        -0.005687      0.011826      0.007357
     -1.64117     -1.00776     -2.29378        -0.005598      0.011969      0.007728
     -1.64117     -7.22624     -2.29378        -0.005989      0.010761      0.011547
     -7.90281     -4.74495     -6.17636         0.017901      0.006425     -0.008239
     -7.90281     -1.63571     -6.17636        -0.056099     -0.065401     -0.289368
     -7.90281      1.47353     -6.17636         0.013653      0.000252     -0.006325
    -10.36615     -4.08051     -1.98050        -0.014299     -0.004082      0.012758
    -10.36615     -0.97127     -1.98050        -0.015450     -0.016205      0.019661
    -10.36615      2.13797     -1.98050        -0.004933     -0.007806     -0.001286
     -6.63688     -3.13295     -0.14353        -0.022875      0.001484      0.000979
     -6.63688     -0.02371     -0.14353        -0.004158      0.000631     -0.002603
     -6.63688     -6.24219     -0.14353        -0.006531      0.004387      0.004216
     -0.54651     -3.68496     -4.11035         0.001791     -0.001580      0.008818
     -0.54651     -0.57572     -4.11035         0.002350     -0.003119      0.008041
     -0.54651     -6.79420     -4.11035        -0.001639     -0.002321      0.011772
     -4.46209     -4.63932     -5.98886        -0.004035      0.001360     -0.003115
     -4.46209     -1.53008     -5.98886         0.001314      0.000105     -0.002372
     -4.46209      1.57916     -5.98886        -0.002959      0.001623     -0.001622
     -2.65723     -3.17007     -3.93297        -0.003804     -0.004345     -0.003214
     -2.65723     -0.06082     -3.93297        -0.002995     -0.004771     -0.002934
     -2.65723     -6.27931     -3.93297        -0.005337     -0.004111     -0.002395
     -9.31533     -3.69473     -3.83158        -0.011435     -0.004244      0.033983
     -9.31533     -0.58549     -3.83158        -0.010327      0.000929      0.044566
     -9.31533      2.52375     -3.83158        -0.009800      0.004312      0.018409
     -1.28935     -5.21072     -6.28731        -0.007688     -0.009092     -0.001630
     -1.28935     -2.10148     -6.28731        -0.005209     -0.009230      0.005660
     -1.28935     -8.31996     -6.28731        -0.008652     -0.014981     -0.001007
     -8.25462     -4.58277     -2.18283         0.016672      0.002115      0.005884
     -8.25462     -1.47353     -2.18283         0.016740     -0.004005      0.012416
     -8.25462      1.63571     -2.18283         0.014978      0.002898     -0.002034
     -5.68794     -3.08641     -6.09786        -0.009328      0.011229      0.009388
     -5.68794      0.02283     -6.09786        -0.011067     -0.005875      0.001920
     -5.68794     -6.19565     -6.09786        -0.000068      0.000120      0.004219
     -6.03976     -3.13207     -2.10434         0.001601      0.001556     -0.003294
     -6.03976     -0.02283     -2.10434        -0.000200      0.003092      0.002281
     -6.03976     -6.24131     -2.10434        -0.000304      0.000822      0.002156
 -----------------------------------------------------------------------------------
    total drift:                                0.075693     -0.130279     -0.277367
```

## Frequencies at the wave vectors that the supercell holds, in THz

(−0.333, 0.000, −0.333): 2.69 3.07 3.22 3.46 3.71 3.98 4.18 4.35 4.45 4.62 4.67 4.87 5.01 5.05 5.20 5.37 5.50 5.97 6.23 6.36 6.52 6.58 6.85 6.88 7.19 7.24 7.55 7.67 7.70 8.74 8.92 9.16 9.27 9.55 9.72 9.92 9.96 10.31 10.53 10.73 11.29 11.36 11.40 11.53 11.91 12.07 12.23 12.40 12.43 12.71 12.98 13.39 13.63 13.99 14.23 14.28 14.51 14.56 14.62 14.93 15.03 15.62 16.01 16.99 18.45 18.77 21.29 21.38 21.54 21.60 22.82 22.93 23.00 23.08 24.59 24.66 24.84 24.92 32.74 32.77 33.03 33.07 41.17 41.31 42.03 42.40 42.61 43.09 43.56 44.44

Further known sources of error: the PAW files or their frozen cores.
